# Thermal expansion and heat capacity: Si3Sn2Se9O, polymorph F1-6

The nominal charges in Si3Sn2Se9O are Si +4, Sn +4, Se -2 and O -2.

Thermal expansion and heat capacity of polymorph F1-6, from harmonic phonons in the learned potential
| At 300 K | Value | Error bar | The bar covers |
| --- | --- | --- | --- |
| Volume expansion, first order (10⁻⁶/K) | 38.8 | ±1.4 | supercell, mesh and strain; the two theories |
| Volume expansion, quasi-harmonic over volume (10⁻⁶/K) | 40.2 | ±1.5 | the two theories; the fit's range |
| Grüneisen parameter, αBV/Cv | 0.45 | ±0.02 | supercell, mesh and strain; the two theories |
| Cp (J/(K mol of atoms)) | 22.07 | ±0.01 | supercell, mesh and strain; the expansion's bar |
| Vibrational entropy (J/(K mol of atoms)) | 33.86 | ±0.01 | supercell, mesh and strain |
| Static bulk modulus (GPa) | 15.8 | ±0.1 | supercell, mesh and strain |
| Bulk modulus, quasi-harmonic over volume (GPa) | 14.7 | ±0.1 | the fit's range |
| Cp (J/(g K)) | 0.316 | ±0.001 | supercell, mesh and strain; the expansion's bar |
| Debye temperature of the hot limit, from the mean square frequency (K) | 550 | not calculated | nothing |

Linear expansion of F1-6 at 300 K, to first order (10⁻⁶/K)
| Run | Along a | Along b | Along c | Least principal value | Middle | Greatest |
| --- | --- | --- | --- | --- | --- | --- |
| Main | 17.7 | 7.4 | 4.8 | 0.4 | 16.0 | 22.4 |
| Repeated with other settings | 17.7 | 7.0 | 5.5 | 0.7 | 16.0 | 22.3 |

Against temperature
| T (K) | Volume expansion, first order (10⁻⁶/K) | Volume expansion, quasi-harmonic over volume (10⁻⁶/K) | Cp, first order (J/(g K)) | Bulk modulus, quasi-harmonic over volume (GPa) |
| --- | --- | --- | --- | --- |
| 100 | 33.2 | 33.9 | 0.203 | 15.4 |
| 200 | 37.4 | 38.5 | 0.283 | 15.0 |
| 300 | 38.8 | 40.2 | 0.316 | 14.7 |
| 400 | 39.4 | 41.1 | 0.332 | 14.3 |
| 600 | 39.9 | 41.9 | 0.347 | 13.7 |
| 900 | 40.2 | 42.3 | 0.356 | 12.8 |

Sources of the error bar on the first-order volume expansion of F1-6, added in quadrature
| Source | Arithmetic | Change (10⁻⁶/K) |
| --- | --- | --- |
| supercell, mesh and strain | 38.95 − 38.79 | 0.16 |
| the two theories | 40.19 − 38.79 | 1.40 |

Limits and warnings
No bar covers anharmonicity beyond the quasi-harmonic level or the functional's error.
No separate long-range electric term is added to the phonons, so the splitting of longitudinal from transverse optical modes is missing at Γ and rough near it.
Values above room temperature assume that the phase survives.

Wall time and hardware
The relaxation and the phonons at rest, under strain and at each volume, with their tests, in the learned potential, for F1-6 (45 atoms in the cell): 71 s on one H100 and 20 CPU cores, both shared with up to five other calculations.
